# Excerpts of the DFT runs: Zn3BP3O12

Calculated with VASP (r²SCAN+rVV10).

The nominal charges in Zn3BP3O12 are Zn +2, B +3, P +5 and O -2.

VASP, the last line of OSZICAR for every state that had DFT:
polymorph S1, state S1, 38 atoms: 1 F= -.34239061E+03 E0= -.34239061E+03  d E =-.478341E-19
    E0 / atoms = -342.39061 / 38 = -9.01028 eV
polymorph S3, state S2, 57 atoms: 1 F= -.51354567E+03 E0= -.51354567E+03  d E =-.607752E-25
    E0 / atoms = -513.54567 / 57 = -9.00957 eV
polymorph S3, state S3, 19 atoms: 1 F= -.17116987E+03 E0= -.17116987E+03  d E =-.377688E-18
    E0 / atoms = -171.16987 / 19 = -9.00894 eV
polymorph S7, state S7, 38 atoms: 1 F= -.34228005E+03 E0= -.34228005E+03  d E =-.204054E-12
    E0 / atoms = -342.28005 / 38 = -9.00737 eV
polymorph S13, state S13, 19 atoms: 1 F= -.17110027E+03 E0= -.17110027E+03  d E =-.936987E-28
    E0 / atoms = -171.10027 / 19 = -9.00528 eV
polymorph S9, state S9, 38 atoms: 1 F= -.34213740E+03 E0= -.34213740E+03  d E =-.585022E-27
    E0 / atoms = -342.13740 / 38 = -9.00362 eV
polymorph S16, state S16, 57 atoms: 1 F= -.51312802E+03 E0= -.51312802E+03  d E =-.280591E-30
    E0 / atoms = -513.12802 / 57 = -9.00225 eV
polymorph S17, state S17, 57 atoms: 1 F= -.51312501E+03 E0= -.51312501E+03  d E =-.501951E-29
    E0 / atoms = -513.12501 / 57 = -9.00219 eV
polymorph S18, state S18, 38 atoms: 1 F= -.34201046E+03 E0= -.34201046E+03  d E =-.349807E-17
    E0 / atoms = -342.01046 / 38 = -9.00028 eV
polymorph S14, state S14, 38 atoms: 1 F= -.34199076E+03 E0= -.34199076E+03  d E =-.133871E-11
    E0 / atoms = -341.99076 / 38 = -8.99976 eV
polymorph S19, state S19, 38 atoms: 1 F= -.34196875E+03 E0= -.34196875E+03  d E =-.189259E-21
    E0 / atoms = -341.96875 / 38 = -8.99918 eV
polymorph S40, state S40, 19 atoms: 1 F= -.17084909E+03 E0= -.17084909E+03  d E =-.197384E-25
    E0 / atoms = -170.84909 / 19 = -8.99206 eV
polymorph S360, state S360, 38 atoms: 1 F= -.34119951E+03 E0= -.34119951E+03  d E =-.257949E-18
    E0 / atoms = -341.19951 / 38 = -8.97893 eV
polymorph S363, state S363, 38 atoms: 1 F= -.34075609E+03 E0= -.34075609E+03  d E =-.128752E-18
    E0 / atoms = -340.75609 / 38 = -8.96727 eV
polymorph S3, state F1-SQS, 38 atoms: 1 F= -.33964958E+03 E0= -.33964958E+03  d E =-.980872E-21
    E0 / atoms = -339.64958 / 38 = -8.93815 eV

VASP's OSZICAR for state S1:
       N       E                     dE             d eps       ncg     rms          rms(c)
DAV:   1    -0.342566181024E+03   -0.34257E+03   -0.75268E+00  9880   0.267E+01    0.336E+00
DAV:   2    -0.342384155116E+03    0.18203E+00   -0.11223E+00  9448   0.263E+01    0.212E+00
DAV:   3    -0.342389804383E+03   -0.56493E-02   -0.23240E-01 11080   0.635E+00    0.146E+00
DAV:   4    -0.342390584607E+03   -0.78022E-03   -0.23173E-02 10208   0.396E+00    0.481E-01
DAV:   5    -0.342390436731E+03    0.14788E-03   -0.62277E-03 10176   0.183E+00    0.753E-02
DAV:   6    -0.342390614405E+03   -0.17767E-03   -0.19302E-03  9328   0.609E-01    0.539E-02
DAV:   7    -0.342390623355E+03   -0.89498E-05   -0.33497E-04  8744   0.491E-01    0.176E-02
DAV:   8    -0.342390610215E+03    0.13140E-04   -0.83722E-05  7048   0.211E-01    0.712E-03
DAV:   9    -0.342390610453E+03   -0.23809E-06   -0.15120E-05  4656   0.495E-02
   1 F= -.34239061E+03 E0= -.34239061E+03  d E =-.478341E-19

VASP's OUTCAR for state S1, positions and forces, with the atoms in the order B B O O O O O O O O O O O O O O O O O O O O O O O O P P P P P P Zn Zn Zn Zn Zn Zn:
 POSITION                                       TOTAL-FORCE (eV/Angst)
 -----------------------------------------------------------------------------------
      0.45585      0.01631     -7.89423        -0.002027      0.001482     -0.000503
     -3.91747      6.99262     -3.61223        -0.002027     -0.001482     -0.000503
     -6.48223      4.24923     -4.64404        -0.005727     -0.014254     -0.011402
     -0.68866      0.82915     -8.48204         0.000604     -0.006331     -0.000281
     -5.35716      0.45284     -8.40997        -0.000217      0.002495     -0.001471
     -2.02089      3.41936     -4.19816        -0.001459      0.008023      0.001702
     -7.98250      6.20507     -5.83223         0.002984     -0.001852     -0.000898
     -2.32920      1.52173     -6.66654        -0.008559     -0.004136      0.004473
     -5.57741      5.43161     -7.16415        -0.002480     -0.000764      0.000121
     -3.51347      4.19121     -6.24702         0.004465      0.000666      0.008973
     -3.31601      5.64214     -8.24694        -0.001475      0.000026     -0.002264
     -0.40182      3.06579     -7.22466         0.016644      0.003735      0.005716
      0.40505      0.25194     -6.46773        -0.001485      0.000891     -0.004531
     -4.92638      1.53297     -5.12861         0.002061      0.007931      0.005625
     -4.72565      3.58957     -8.44668        -0.001459     -0.008023      0.001702
     -0.61125      1.36679     -3.99843        -0.001475     -0.000026     -0.002264
     -2.65241      6.55609     -4.16146        -0.000217     -0.002495     -0.001471
     -3.77747      2.75970     -0.39552        -0.005727      0.014254     -0.011402
     -9.29970      5.47596     -0.84661         0.002061     -0.007931      0.005625
     -2.87265      1.57732     -2.91564        -0.002480      0.000764      0.000121
     -6.70252      5.48720     -2.38454        -0.008559      0.004136      0.004473
     -4.77515      3.94314     -2.94266         0.016644     -0.003735      0.005716
     -5.06198      6.17978     -4.20004         0.000604      0.006331     -0.000281
     -7.88680      2.81772     -1.96501         0.004465     -0.000666      0.008973
     -3.96827      6.75699     -2.18573        -0.001485     -0.000891     -0.004531
     -5.27774      0.80386     -1.58371         0.002984      0.001852     -0.000898
     -5.52414      0.19677     -5.38664         0.001232     -0.002676      0.001453
     -4.27974      4.69265     -7.46323        -0.001548      0.003228     -0.005956
     -1.45307      2.06204     -7.77401         0.001332     -0.006365     -0.001399
     -9.89746      6.81216     -1.10464         0.001232      0.002676      0.001453
     -5.82639      4.94689     -3.49201         0.001332      0.006365     -0.001399
     -1.57498      2.31628     -3.21471        -0.001548     -0.003228     -0.005956
     -6.04949      6.78332     -5.90467         0.002401      0.001649      0.001676
     -3.96072      3.09289     -4.65534         0.000657      0.000160      0.001097
     -1.05473      4.20272     -5.71742        -0.007403      0.004663     -0.002131
     -3.34473      0.22561     -1.65616         0.002401     -0.001649      0.001676
     -5.42805      2.80621     -1.43541        -0.007403     -0.004663     -0.002131
     -8.33404      3.91604     -0.37334         0.000657     -0.000160      0.001097
 -----------------------------------------------------------------------------------
    total drift:                               -0.008442      0.000411     -0.012184
